# Phonons of S564 in DFT: CaCu5P4O16

Calculated with VASP (r²SCAN+rVV10) and phonopy.

## The displacements

| Run | Atom | Displacement (Å) | Energy above the undisplaced cell (meV) | Restoring force over displacement (eV/Å²) | Electronic steps |
| --- | --- | --- | --- | --- | --- |
| 1 | O 1 | −0.0105 −0.0170 −0.0000 | 5.99 | 29.299 | 25 |
| 2 | O 1 | −0.0111 0.0167 0.0001 | 4.72 | 24.376 | 25 |
| 3 | O 1 | −0.0103 0.0011 −0.0171 | 2.78 | 14.355 | 25 |
| 4 | O 3 | −0.0105 −0.0170 −0.0000 | 3.65 | 18.186 | 22 |
| 5 | O 3 | −0.0111 0.0167 0.0001 | 6.77 | 34.194 | 25 |
| 6 | O 3 | −0.0103 0.0011 −0.0171 | 3.17 | 15.802 | 22 |
| 7 | O 5 | −0.0105 −0.0170 −0.0000 | 2.39 | 11.641 | 25 |
| 8 | O 5 | −0.0111 0.0167 0.0001 | 2.91 | 14.840 | 25 |
| 9 | O 5 | −0.0103 0.0011 −0.0171 | 3.00 | 15.032 | 25 |
| 10 | O 7 | −0.0105 −0.0170 −0.0000 | 3.31 | 15.520 | 25 |
| 11 | O 7 | −0.0111 0.0167 0.0001 | 7.92 | 40.046 | 22 |
| 12 | O 7 | −0.0103 0.0011 −0.0171 | 5.06 | 24.808 | 25 |
| 13 | O 9 | −0.0105 −0.0170 −0.0000 | 3.41 | 16.846 | 25 |
| 14 | O 9 | −0.0111 0.0167 0.0001 | 1.65 | 8.575 | 22 |
| 15 | O 9 | −0.0103 0.0011 −0.0171 | 7.92 | 38.730 | 25 |
| 16 | O 11 | −0.0105 −0.0170 −0.0000 | 7.31 | 36.826 | 25 |
| 17 | O 11 | −0.0111 0.0167 0.0001 | 3.59 | 18.533 | 22 |
| 18 | O 11 | −0.0103 0.0011 −0.0171 | 2.94 | 14.827 | 25 |
| 19 | O 13 | −0.0105 −0.0170 −0.0000 | 3.17 | 16.037 | 22 |
| 20 | O 13 | −0.0111 0.0167 0.0001 | 1.72 | 8.482 | 22 |
| 21 | O 13 | −0.0103 0.0011 −0.0171 | 8.42 | 43.432 | 22 |
| 22 | O 15 | −0.0105 −0.0170 −0.0000 | 3.69 | 18.351 | 25 |
| 23 | O 15 | −0.0111 0.0167 0.0001 | 6.40 | 31.730 | 25 |
| 24 | O 15 | −0.0103 0.0011 −0.0171 | 3.11 | 15.771 | 25 |
| 25 | O 17 | −0.0105 −0.0170 −0.0000 | 2.30 | 11.940 | 25 |
| 26 | O 17 | −0.0111 0.0167 0.0001 | 3.19 | 15.518 | 25 |
| 27 | O 17 | −0.0103 0.0011 −0.0171 | 3.03 | 15.111 | 22 |
| 28 | O 19 | −0.0105 −0.0170 −0.0000 | 6.21 | 31.597 | 22 |
| 29 | O 19 | −0.0111 0.0167 0.0001 | 4.82 | 23.501 | 25 |
| 30 | O 19 | −0.0103 0.0011 −0.0171 | 2.93 | 14.456 | 25 |
| 31 | O 21 | −0.0105 −0.0170 −0.0000 | 4.34 | 22.062 | 25 |
| 32 | O 21 | −0.0111 0.0167 0.0001 | 3.78 | 18.819 | 22 |
| 33 | O 21 | −0.0103 0.0011 −0.0171 | 5.62 | 28.409 | 25 |
| 34 | O 23 | −0.0105 −0.0170 −0.0000 | 4.42 | 21.620 | 25 |
| 35 | O 23 | −0.0111 0.0167 0.0001 | 3.75 | 18.984 | 22 |
| 36 | O 23 | −0.0103 0.0011 −0.0171 | 5.54 | 27.680 | 22 |
| 37 | O 25 | −0.0105 −0.0170 −0.0000 | 4.28 | 21.255 | 25 |
| 38 | O 25 | −0.0111 0.0167 0.0001 | 3.57 | 17.642 | 25 |
| 39 | O 25 | −0.0103 0.0011 −0.0171 | 2.29 | 11.585 | 22 |
| 40 | O 27 | −0.0105 −0.0170 −0.0000 | 4.25 | 21.287 | 25 |
| 41 | O 27 | −0.0111 0.0167 0.0001 | 3.44 | 17.543 | 25 |
| 42 | O 27 | −0.0103 0.0011 −0.0171 | 2.29 | 11.493 | 25 |
| 43 | O 29 | −0.0105 −0.0170 −0.0000 | 2.88 | 15.379 | 22 |
| 44 | O 29 | −0.0111 0.0167 0.0001 | 8.50 | 41.898 | 25 |
| 45 | O 29 | −0.0103 0.0011 −0.0171 | 5.13 | 26.105 | 22 |
| 46 | O 31 | −0.0105 −0.0170 −0.0000 | 7.18 | 35.361 | 25 |
| 47 | O 31 | −0.0111 0.0167 0.0001 | 3.82 | 18.992 | 25 |
| 48 | O 31 | −0.0103 0.0011 −0.0171 | 2.94 | 14.762 | 22 |
| 49 | P 33 | −0.0105 −0.0170 −0.0000 | 11.99 | 61.090 | 22 |
| 50 | P 33 | −0.0111 0.0167 0.0001 | 13.31 | 66.285 | 22 |
| 51 | P 33 | −0.0103 0.0011 −0.0171 | 11.91 | 59.633 | 22 |
| 52 | P 35 | −0.0105 −0.0170 −0.0000 | 12.11 | 60.206 | 25 |
| 53 | P 35 | −0.0111 0.0167 0.0001 | 11.38 | 57.368 | 25 |
| 54 | P 35 | −0.0103 0.0011 −0.0171 | 11.84 | 59.769 | 25 |
| 55 | P 37 | −0.0105 −0.0170 −0.0000 | 12.07 | 59.315 | 25 |
| 56 | P 37 | −0.0111 0.0167 0.0001 | 12.85 | 64.683 | 22 |
| 57 | P 37 | −0.0103 0.0011 −0.0171 | 11.86 | 59.467 | 22 |
| 58 | P 39 | −0.0105 −0.0170 −0.0000 | 11.66 | 58.963 | 22 |
| 59 | P 39 | −0.0111 0.0167 0.0001 | 11.21 | 55.329 | 22 |
| 60 | P 39 | −0.0103 0.0011 −0.0171 | 11.08 | 54.752 | 25 |
| 61 | Ca 41 | −0.0105 −0.0170 −0.0000 | 2.57 | 12.865 | 25 |
| 62 | Ca 41 | −0.0111 0.0167 0.0001 | 1.61 | 8.097 | 22 |
| 63 | Ca 41 | −0.0103 0.0011 −0.0171 | 0.46 | 2.320 | 25 |
| 64 | Cu 43 | −0.0105 −0.0170 −0.0000 | 3.67 | 18.445 | 22 |
| 65 | Cu 43 | −0.0111 0.0167 0.0001 | 2.10 | 9.315 | 25 |
| 66 | Cu 43 | −0.0103 0.0011 −0.0171 | 1.82 | 8.843 | 25 |
| 67 | Cu 45 | −0.0105 −0.0170 −0.0000 | 1.80 | 9.405 | 25 |
| 68 | Cu 45 | −0.0111 0.0167 0.0001 | 3.34 | 16.556 | 22 |
| 69 | Cu 45 | −0.0103 0.0011 −0.0171 | 2.65 | 13.581 | 22 |
| 70 | Cu 47 | −0.0105 −0.0170 −0.0000 | 1.70 | 9.138 | 22 |
| 71 | Cu 47 | −0.0111 0.0167 0.0001 | 2.56 | 12.641 | 25 |
| 72 | Cu 47 | −0.0103 0.0011 −0.0171 | 2.13 | 10.158 | 22 |
| 73 | Cu 49 | −0.0105 −0.0170 −0.0000 | 3.41 | 18.031 | 22 |
| 74 | Cu 49 | −0.0111 0.0167 0.0001 | 1.92 | 10.197 | 22 |
| 75 | Cu 49 | −0.0103 0.0011 −0.0171 | 1.75 | 9.012 | 25 |
| 76 | Cu 51 | −0.0105 −0.0170 −0.0000 | 2.19 | 8.898 | 25 |
| 77 | Cu 51 | −0.0111 0.0167 0.0001 | 3.28 | 17.515 | 25 |
| 78 | Cu 51 | −0.0103 0.0011 −0.0171 | 2.96 | 14.159 | 25 |
| 79 | O 1 | 0.0105 0.0170 0.0000 | 6.18 | 31.594 | 22 |
| 80 | O 1 | 0.0111 −0.0167 −0.0001 | 4.87 | 23.528 | 22 |
| 81 | O 1 | 0.0103 −0.0011 0.0171 | 2.99 | 14.456 | 25 |
| 82 | O 3 | 0.0105 0.0170 0.0000 | 3.66 | 18.354 | 25 |
| 83 | O 3 | 0.0111 −0.0167 −0.0001 | 6.41 | 31.724 | 22 |
| 84 | O 3 | 0.0103 −0.0011 0.0171 | 3.15 | 15.783 | 25 |
| 85 | O 5 | 0.0105 0.0170 0.0000 | 2.32 | 11.947 | 22 |
| 86 | O 5 | 0.0111 −0.0167 −0.0001 | 3.17 | 15.551 | 25 |
| 87 | O 5 | 0.0103 −0.0011 0.0171 | 3.03 | 15.099 | 25 |
| 88 | O 7 | 0.0105 0.0170 0.0000 | 2.87 | 15.343 | 25 |
| 89 | O 7 | 0.0111 −0.0167 −0.0001 | 8.50 | 42.005 | 25 |
| 90 | O 7 | 0.0103 −0.0011 0.0171 | 5.14 | 26.162 | 22 |
| 91 | O 9 | 0.0105 0.0170 0.0000 | 3.18 | 16.075 | 25 |
| 92 | O 9 | 0.0111 −0.0167 −0.0001 | 1.75 | 8.459 | 25 |
| 93 | O 9 | 0.0103 −0.0011 0.0171 | 8.50 | 43.448 | 25 |
| 94 | O 11 | 0.0105 0.0170 0.0000 | 7.15 | 35.439 | 25 |
| 95 | O 11 | 0.0111 −0.0167 −0.0001 | 3.91 | 18.981 | 25 |
| 96 | O 11 | 0.0103 −0.0011 0.0171 | 2.98 | 14.744 | 25 |
| 97 | O 13 | 0.0105 0.0170 0.0000 | 3.40 | 16.826 | 25 |
| 98 | O 13 | 0.0111 −0.0167 −0.0001 | 1.68 | 8.573 | 25 |
| 99 | O 13 | 0.0103 −0.0011 0.0171 | 7.99 | 38.702 | 25 |
| 100 | O 15 | 0.0105 0.0170 0.0000 | 3.63 | 18.175 | 25 |
| 101 | O 15 | 0.0111 −0.0167 −0.0001 | 6.80 | 34.228 | 22 |
| 102 | O 15 | 0.0103 −0.0011 0.0171 | 3.21 | 15.796 | 22 |
| 103 | O 17 | 0.0105 0.0170 0.0000 | 2.41 | 11.616 | 22 |
| 104 | O 17 | 0.0111 −0.0167 −0.0001 | 2.87 | 14.824 | 22 |
| 105 | O 17 | 0.0103 −0.0011 0.0171 | 2.99 | 15.048 | 25 |
| 106 | O 19 | 0.0105 0.0170 0.0000 | 5.97 | 29.296 | 25 |
| 107 | O 19 | 0.0111 −0.0167 −0.0001 | 4.75 | 24.349 | 22 |
| 108 | O 19 | 0.0103 −0.0011 0.0171 | 2.83 | 14.353 | 25 |
| 109 | O 21 | 0.0105 0.0170 0.0000 | 4.40 | 21.661 | 22 |
| 110 | O 21 | 0.0111 −0.0167 −0.0001 | 3.77 | 18.963 | 25 |
| 111 | O 21 | 0.0103 −0.0011 0.0171 | 5.61 | 27.727 | 25 |
| 112 | O 23 | 0.0105 0.0170 0.0000 | 4.31 | 22.045 | 22 |
| 113 | O 23 | 0.0111 −0.0167 −0.0001 | 3.81 | 18.830 | 25 |
| 114 | O 23 | 0.0103 −0.0011 0.0171 | 5.67 | 28.384 | 25 |
| 115 | O 25 | 0.0105 0.0170 0.0000 | 4.23 | 21.286 | 22 |
| 116 | O 25 | 0.0111 −0.0167 −0.0001 | 3.48 | 17.563 | 25 |
| 117 | O 25 | 0.0103 −0.0011 0.0171 | 2.32 | 11.486 | 25 |
| 118 | O 27 | 0.0105 0.0170 0.0000 | 4.26 | 21.243 | 24 |
| 119 | O 27 | 0.0111 −0.0167 −0.0001 | 3.60 | 17.586 | 25 |
| 120 | O 27 | 0.0103 −0.0011 0.0171 | 2.32 | 11.577 | 25 |
| 121 | O 29 | 0.0105 0.0170 0.0000 | 3.30 | 15.530 | 25 |
| 122 | O 29 | 0.0111 −0.0167 −0.0001 | 7.88 | 39.976 | 22 |
| 123 | O 29 | 0.0103 −0.0011 0.0171 | 5.03 | 24.761 | 22 |
| 124 | O 31 | 0.0105 0.0170 0.0000 | 7.24 | 36.770 | 22 |
| 125 | O 31 | 0.0111 −0.0167 −0.0001 | 3.68 | 18.507 | 25 |
| 126 | O 31 | 0.0103 −0.0011 0.0171 | 2.97 | 14.828 | 22 |
| 127 | P 33 | 0.0105 0.0170 0.0000 | 12.08 | 59.309 | 22 |
| 128 | P 33 | 0.0111 −0.0167 −0.0001 | 12.88 | 64.759 | 22 |
| 129 | P 33 | 0.0103 −0.0011 0.0171 | 11.92 | 59.512 | 25 |
| 130 | P 35 | 0.0105 0.0170 0.0000 | 11.72 | 58.904 | 25 |
| 131 | P 35 | 0.0111 −0.0167 −0.0001 | 11.16 | 55.340 | 25 |
| 132 | P 35 | 0.0103 −0.0011 0.0171 | 11.05 | 54.758 | 25 |
| 133 | P 37 | 0.0105 0.0170 0.0000 | 12.01 | 61.102 | 22 |
| 134 | P 37 | 0.0111 −0.0167 −0.0001 | 13.32 | 66.205 | 25 |
| 135 | P 37 | 0.0103 −0.0011 0.0171 | 11.95 | 59.583 | 25 |
| 136 | P 39 | 0.0105 0.0170 0.0000 | 12.18 | 60.260 | 25 |
| 137 | P 39 | 0.0111 −0.0167 −0.0001 | 11.32 | 57.357 | 25 |
| 138 | P 39 | 0.0103 −0.0011 0.0171 | 11.81 | 59.769 | 25 |
| 139 | Ca 41 | 0.0105 0.0170 0.0000 | 2.58 | 12.868 | 21 |
| 140 | Ca 41 | 0.0111 −0.0167 −0.0001 | 1.62 | 8.097 | 25 |
| 141 | Ca 41 | 0.0103 −0.0011 0.0171 | 0.46 | 2.317 | 22 |
| 142 | Cu 43 | 0.0105 0.0170 0.0000 | 3.59 | 17.945 | 25 |
| 143 | Cu 43 | 0.0111 −0.0167 −0.0001 | 1.70 | 9.857 | 22 |
| 144 | Cu 43 | 0.0103 −0.0011 0.0171 | 1.71 | 8.809 | 22 |
| 145 | Cu 45 | 0.0105 0.0170 0.0000 | 1.82 | 8.835 | 22 |
| 146 | Cu 45 | 0.0111 −0.0167 −0.0001 | 3.42 | 17.360 | 25 |
| 147 | Cu 45 | 0.0103 −0.0011 0.0171 | 2.84 | 13.912 | 22 |
| 148 | Cu 47 | 0.0105 0.0170 0.0000 | 1.96 | 8.999 | 22 |
| 149 | Cu 47 | 0.0111 −0.0167 −0.0001 | 2.39 | 12.341 | 25 |
| 150 | Cu 47 | 0.0103 −0.0011 0.0171 | 1.92 | 9.910 | 22 |
| 151 | Cu 49 | 0.0105 0.0170 0.0000 | 3.96 | 18.745 | 25 |
| 152 | Cu 49 | 0.0111 −0.0167 −0.0001 | 2.03 | 9.529 | 22 |
| 153 | Cu 49 | 0.0103 −0.0011 0.0171 | 1.83 | 8.853 | 22 |
| 154 | Cu 51 | 0.0105 0.0170 0.0000 | 1.51 | 9.591 | 22 |
| 155 | Cu 51 | 0.0111 −0.0167 −0.0001 | 3.52 | 16.525 | 22 |
| 156 | Cu 51 | 0.0103 −0.0011 0.0171 | 2.60 | 13.573 | 24 |

## The run that the report quotes

```
DAV:  16    -0.484692156761E+03   -0.45599E-03   -0.52762E-03 16176   0.522E-01    0.151E-01
DAV:  17    -0.484692176614E+03   -0.19853E-04   -0.12381E-03 12624   0.197E-01    0.105E-01
DAV:  18    -0.484692160657E+03    0.15957E-04   -0.26379E-04 15072   0.813E-02    0.931E-02
DAV:  19    -0.484692182966E+03   -0.22308E-04   -0.65326E-05 11792   0.554E-02    0.749E-02
DAV:  20    -0.484692199365E+03   -0.16400E-04   -0.34676E-05 15312   0.326E-02    0.378E-02
DAV:  21    -0.484692208128E+03   -0.87623E-05   -0.99640E-06 10520   0.213E-02    0.110E-02
DAV:  22    -0.484692206958E+03    0.11701E-05   -0.13982E-06  6936   0.924E-03
   1 F= -.48469221E+03 E0= -.48469221E+03  d E =-.102723E-24  mag=    10.0000
```

```
  FREE ENERGIE OF THE ION-ELECTRON SYSTEM (eV)
  ---------------------------------------------------
  free  energy   TOTEN  =      -484.69220696 eV

  energy  without entropy=     -484.69220696  energy(sigma->0) =     -484.69220696
 POSITION                                       TOTAL-FORCE (eV/Angst)
 -----------------------------------------------------------------------------------
     -2.77625      0.56820     -4.26414        -0.023023      0.348967      0.156035
     -7.50433      0.56422     -4.25948         0.004142      0.004392     -0.004731
     -4.07088      3.98038     -0.27492         0.001369     -0.004117     -0.005231
     -3.89686     -3.39384     -0.30116         0.004608      0.004357      0.008795
     -5.94531     -1.96759     -3.96633        -0.014175     -0.005314      0.002107
     -6.11933      5.40662     -3.94009         0.013393     -0.014042     -0.004294
     -7.60041     -4.29461     -4.40280        -0.235254      0.515164     -0.304751
     -7.77444      3.07960     -4.37657         0.010621      0.010068      0.000651
     -5.60730     -5.96982     -0.34110        -0.001021      0.004594      0.010500
     -5.78132      1.40439     -0.31486         0.000328      0.006567     -0.004149
     -8.87725     -0.88471     -0.46711        -0.005647      0.003125     -0.000119
     -4.14917     -0.88074     -0.47177        -0.004514      0.005674      0.002162
     -8.28237     -1.58656     -5.87153         0.001663     -0.007419      0.002049
     -8.45639      5.78765     -5.84529        -0.008744     -0.009791     -0.015195
    -10.16890      3.21150     -5.88543        -0.011564      0.007515     -0.005363
     -9.99488     -4.16272     -5.91166         0.009448      0.006351      0.011046
     -3.39210      1.78543     -2.22370        -0.110748      0.090488      0.070366
     -8.12019      1.78145     -2.21904         0.016183     -0.008969     -0.007394
     -6.55883     -0.74944     -1.92576        -0.002524     -0.011608     -0.001631
     -1.83074     -0.74546     -1.93041         0.001685     -0.016587      0.007625
     -5.60759     -5.37867     -3.24871        -0.285515      0.077848     -0.037953
     -5.78161      1.99554     -3.22247         0.016578      0.002965     -0.001744
     -8.28372     -2.17995     -2.96275        -0.002605     -0.015685     -0.012569
     -3.55563     -2.17597     -2.96741         0.003730     -0.000532     -0.002302
     -5.82929     -1.74629     -6.95150         0.002050      0.000310     -0.003615
    -10.55738     -1.75027     -6.94684         0.011098     -0.004123     -0.006534
     -7.93008     -5.32190     -6.88938        -0.008110      0.012477      0.014093
     -8.10410      2.05232     -6.86315        -0.000989      0.004429     -0.002487
     -6.29215     -3.26519     -1.80826        -0.021891     -0.006898     -0.015548
     -6.46617      4.10903     -1.78203         0.007205     -0.020252     -0.002328
     -9.91385      0.69875     -5.71456         0.015124      0.009464     -0.019162
     -5.18576      0.70272     -5.71922        -0.000314      0.006052     -0.005351
     -7.12352     -5.44326     -3.56368         0.739544     -1.107999      0.135380
     -7.28646      1.91430     -3.53751        -0.030381     -0.008042      0.004239
     -9.63523      1.91957     -6.58252        -0.002964     -0.019409      0.020250
     -9.46121     -5.45465     -6.60875        -0.003900     -0.016752     -0.017514
     -6.77887     -2.09921     -2.64761         0.024205      0.041264      0.020383
     -6.95289      5.27501     -2.62137        -0.013435      0.032225      0.006857
     -9.02615     -1.61806     -7.22718        -0.009975     -0.010861     -0.004489
     -9.20017      5.75616     -7.20095         0.001709     -0.000813      0.015605
     -4.66903     -0.09075     -3.09788         0.030578     -0.007554     -0.016586
     -9.39712     -0.09473     -3.09322        -0.040217      0.034245     -0.006034
     -2.64101      0.30956     -0.51534         0.022125     -0.018425     -0.004732
     -7.36909      0.30558     -0.51069         0.012872     -0.009885     -0.002799
     -9.16319     -3.19272     -4.36762        -0.050611      0.052138     -0.019650
     -9.33721      4.18150     -4.34138         0.006621     -0.010898      0.003867
     -6.87954     -3.53349     -6.92244         0.002104     -0.000167     -0.015945
     -7.05356      3.84072     -6.89621        -0.006089     -0.002554      0.008241
     -6.69533     -0.48591     -5.67803        -0.013989      0.001468      0.005904
    -11.42342     -0.48989     -5.67337        -0.028003      0.038195      0.037012
     -4.72950     -4.36795     -1.84303        -0.002430     -0.005513     -0.021736
     -4.90352      3.00627     -1.81680        -0.020351      0.023867      0.028770
 -----------------------------------------------------------------------------------
    total drift:                               -0.010488      0.009792     -0.010474
```

## Frequencies at the wave vectors that the supercell holds, in THz

(0.500, 0.500, 0.500): 1.19 3.02 3.13 3.20 3.60 3.80 4.16 4.31 4.32 4.47 4.58 4.60 4.87 4.93 5.43 5.52 5.58 5.62 5.70 6.05 6.48 6.61 6.74 7.17 7.20 7.73 8.18 8.36 8.40 8.71 9.02 9.31 9.42 9.44 10.00 10.04 10.29 10.45 10.69 10.96 11.12 11.43 13.02 13.26 13.53 13.87 14.76 14.85 15.41 15.82 16.26 16.40 16.73 16.93 17.35 17.55 17.86 17.89 18.60 18.64 18.79 19.11 27.31 27.32 27.61 27.64 28.42 28.91 29.23 29.51 29.75 30.43 30.86 31.29 32.09 32.14 32.49 33.66
